# The study of a defect for F1-1: Ba12Mg7Be2As6Cl24

Its self-consistent runs, the preliminary ones and those for corrections included. Energies and band edges depend on the cutoff and k-points, and different programs and functionals share no zero. A gap that is reported also takes in k-points off these meshes
| Program | Functional | Cutoff (eV) | Cell | Å³/atom | k-points | Energy (eV) | Band edges on its mesh (eV) | Pressure (GPa) | Largest force (eV/Å) |
| --- | --- | --- | --- | --- | --- | --- | --- | --- | --- |
| Our DFT code | r2scan+rvv10 | 500 | Ba12Mg7Be2As6Cl24 | 28.406 | 6 | −140497.12375 | 5.6374 7.7148 | 0.040 | 0.0304 |
| Our DFT code | r2scan+rvv10 | 500 | Ba12Mg7Be2As6Cl24 | 28.422 | 6 | −140497.12495 | 5.6303 7.7082 | 0.000 | 0.0018 |
| Our DFT code | r2scan+rvv10 | 500 | Ba12Mg7Be2As6Cl24 | 28.422 | 18 | −140497.12853 | 5.6301 7.7079 | 0.001 | 0.0043 |
| Our DFT code | r2scan (the frozen core as stored) | 500 | Ba12Mg7Be2As6Cl24 | 28.422 | 6 | −140549.49560 | 5.6553 7.7602 | 0.677 | 0.0513 |
| Our DFT code | r2scan (the frozen core as stored) | 500 | Ba12Mg7Be2As6Cl24 | 28.422 | 18 | −140549.49907 | 5.6551 7.7599 | 0.677 | 0.0514 |
| Our DFT code | r2scan (the frozen core as stored) | 500 | Ba12Mg7Be2As6Cl24 | 28.422 | 18 | −140549.49907 | 5.6551 7.7599 |  |  |
| Our DFT code | hse06 (the frozen core as stored) | 500 | Ba12Mg7Be2As6Cl24 | 28.422 | 3 | −140276.94843 | 5.3815 7.8144 |  |  |
| Our DFT code | r2scan (the frozen core as stored) | 500 | Ba12Mg7Be2As6Cl24 | 28.422 | 10 | −140549.49892 | 5.6551 7.7601 | 0.677 | 0.0515 |
| VASP | r2scan | 420 | Ba12Mg7Be2As6Cl24 | 28.422 | 10 | −699.10025 |  | 0.950 | 0.0734 |
| VASP | r2scan+rvv10 | 420 | Ba12Mg7Be2As6Cl24 | 28.422 | 10 | −689.80417 |  | 0.351 | 0.0587 |
| Our DFT code | r2scan | 500 | Ba12Mg7Be2As6Cl24 | 28.422 | 6 | −140549.51369 | 5.6576 7.7629 | 0.688 | 0.0474 |
| Our DFT code | r2scan | 500 | Ba12Mg7Be2As6Cl24 | 28.422 | 18 | −140549.51715 | 5.6574 7.7627 | 0.688 | 0.0476 |
| Our DFT code | r2scan | 500 | Ba12Mg7Be2As6Cl24 | 28.422 | 6 | −140549.51369 | 5.6576 7.7629 |  |  |
| Our DFT code | r2scan | 500 | Ba12Mg7Be2As6Cl24 | 28.422 | 7 | −140549.51706 | 5.6574 7.8111 |  |  |
| VASP | r2scan+rvv10 | 420 | As2 | 28.398 | 133 | −29.14226 |  | −0.436 | 0.1242 |
| VASP | r2scan+rvv10 | 420 | Ba1 | 65.100 | 47 | −26.19049 |  | −0.203 | 0.0000 |
| VASP | r2scan+rvv10 | 420 | Be2 | 7.907 | 259 | −8.67467 |  | 0.134 | 0.0000 |
| VASP | r2scan+rvv10 | 420 | Mg2 | 22.578 | 105 | −8.04282 |  | −0.419 | 0.0000 |
| VASP | r2scan+rvv10 (spin) | 420 | O2 | 764.940 | 1 | −11.34130 |  | −0.025 | 1.5171 |
| Our DFT code | r2scan+rvv10 (spin) | 500 | Mg24As16 | 23.670 | 4 | −124068.03210 | 5.5261 7.3232 | −0.536 | 0.0177 |
| Our DFT code | r2scan+rvv10 | 500 | Mg24As16 | 23.542 | 3 | −124068.02375 | 5.5731 7.3797 | −0.244 | 0.0148 |
| Our DFT code | r2scan+rvv10 | 500 | Mg24As16 | 23.542 | 8 | −124068.04754 | 5.5722 7.3795 | −0.236 | 0.0131 |
| Our DFT code | r2scan+rvv10 (spin) | 500 | Ba4Cl8 | 29.701 | 12 | −32547.60426 | 3.3982 8.8678 | −0.966 | 0.0570 |
| Our DFT code | r2scan+rvv10 | 500 | Ba4Cl8 | 28.898 | 10 | −32547.63626 | 3.6880 9.1339 | −0.001 | 0.0064 |
| Our DFT code | r2scan+rvv10 | 500 | Ba4Cl8 | 28.898 | 28 | −32547.63634 | 3.6879 9.1339 | −0.001 | 0.0063 |
| Our DFT code | r2scan+rvv10 (spin) | 500 | Mg1Be2As2 | 15.918 | 24 | −11841.34659 | 8.9355 9.7081 | −0.743 | 0.1017 |
| Our DFT code | r2scan+rvv10 | 500 | Mg1Be2As2 | 15.771 | 24 | −11841.35048 | 9.0291 9.8671 | −0.010 | 0.0016 |
| Our DFT code | r2scan+rvv10 | 500 | Mg1Be2As2 | 15.771 | 69 | −11841.36640 | 9.0265 9.8674 | −0.031 | 0.0107 |
| Our DFT code | r2scan+rvv10 (spin) | 500 | Be2O2 | 6.847 | 48 | −1329.85308 | 5.6032 14.1057 | −0.891 | 0.0159 |
| Our DFT code | r2scan+rvv10 | 500 | Be2O2 | 6.820 | 30 | −1329.85340 | 5.6556 14.1928 | −0.020 | 0.0001 |
| Our DFT code | r2scan+rvv10 | 500 | Be2O2 | 6.820 | 120 | −1329.85342 | 5.6556 14.1928 | −0.020 | 0.0000 |
| Our DFT code | r2scan+rvv10 (spin) | 500 | Mg1Cl2 | 23.414 | 28 | −4098.23083 | 1.1742 7.5793 | −0.581 | 0.0348 |
| Our DFT code | r2scan+rvv10 | 500 | Mg1Cl2 | 22.124 | 16 | −4098.24147 | 1.8843 8.2329 | −0.001 | 0.0021 |
| Our DFT code | r2scan+rvv10 | 500 | Mg1Cl2 | 22.124 | 80 | −4098.24166 | 1.8842 8.2328 | −0.003 | 0.0018 |

Its other runs
| Program | Run | Functional | Cutoff or basis | Atoms | k-mesh | Charge | Energy (eV) | Levels round the gap (eV) |
| --- | --- | --- | --- | --- | --- | --- | --- | --- |
| VASP | supercell | pbesol | 300 eV | 102 | one point |  | −440.91931 | 1.971 2.205 4.208 4.254 |
| VASP | supercell | pbesol | 300 eV | 102 | one point | +1 | −446.38624 | 1.884 2.176 3.914 4.175 |
| VASP | supercell | pbesol | 300 eV | 102 | one point | +1 | −447.74426 | 1.887 2.119 4.183 4.283 |
| VASP | supercell | pbesol | 300 eV | 102 | one point | +1 | −447.34553 | 1.867 2.008 4.037 4.270 |
| VASP | supercell | pbesol | 300 eV | 102 | one point | -1 | −440.01300 | 2.238 3.311 4.241 4.394 |
| VASP | supercell | pbesol | 300 eV | 102 | one point | -1 | −439.08788 | 2.154 3.308 4.069 4.229 |
| VASP | supercell | pbesol | 300 eV | 102 | one point | -1 | −439.99501 | 2.238 2.925 4.200 4.368 |
| VASP | supercell | pbesol | 300 eV | 102 | one point | -1 | −439.03282 | 2.200 3.154 4.093 4.270 |
| VASP | supercell | pbesol | 300 eV | 102 | one point | -1 | −439.80841 | 2.212 3.518 4.286 4.418 |
| VASP | supercell | pbesol | 300 eV | 102 | one point |  | −443.71482 | 2.177 3.810 4.246 4.427; 1.970 2.191 4.200 4.321 |
| VASP | supercell | pbesol | 300 eV | 102 | one point |  | −443.71419 | 2.151 3.428 4.244 4.373; 1.974 2.162 4.069 4.269 |
| VASP | supercell | pbesol | 300 eV | 102 | one point |  | −443.71517 | 2.177 3.812 4.246 4.426; 1.968 2.190 4.199 4.322 |
| VASP | supercell | r2scan+rvv10 | 420 eV | 102 | one point |  | −1379.71791 | 1.840 2.109 4.462 4.529 |
| VASP | supercell | r2scan+rvv10 | 420 eV | 102 | one point | +1 | −1377.68865 | 1.725 1.988 4.436 4.551 |
| VASP | supercell | r2scan+rvv10 | 420 eV | 102 | one point | -1 | −1369.61984 | 2.122 3.361 4.495 4.654 |
| VASP | supercell | r2scan+rvv10 | 420 eV | 102 | one point |  | −1373.56878 | 2.002 3.266 4.488 4.609; 1.828 2.015 4.352 4.525 |
| VASP | supercell distorted for a carrier | pbesol | 300 eV | 102 | one point | +1 | −447.15594 | 1.747 2.014 3.339 4.064 |
| VASP | supercell distorted for a carrier | r2scan+rvv10 | 420 eV | 102 | one point | +1 | −1377.02106 | 1.598 1.889 3.466 4.312 |
| VASP | supercell | pbesol | 300 eV | 102 | one point | +1 | −447.74413 | 1.874 2.104 4.171 4.273 |
| VASP | supercell | pbesol | 300 eV | 102 | one point |  | −440.91657 | 1.973 2.206 4.212 4.259 |
